# More states and competing phases in DFT: K3AgSe2O6

DFT here is VASP in r²SCAN+rVV10.

S16, as DFT relaxed it:
P1; a 5.695, b 7.039, c 15.992, α 89.7, β 80.9, γ 89.9
K 0.036 0.836 0.999
K 0.457 0.496 0.123
K 0.984 0.355 0.978
K 0.920 0.209 0.200
K 0.806 0.523 0.432
K 0.348 0.312 0.341
K 0.214 0.168 0.567
K 0.680 0.371 0.670
K 0.548 0.150 0.878
Ag 0.350 0.811 0.336
Ag 0.674 0.883 0.653
Ag 0.164 0.539 0.769
Se 0.914 0.696 0.220
Se 0.457 0.016 0.108
Se 0.262 0.668 0.561
Se 0.757 0.019 0.440
Se 0.587 0.658 0.875
Se 0.114 0.975 0.769
O 0.669 0.582 0.271
O 0.131 0.610 0.274
O 0.972 0.575 0.128
O 0.406 0.131 0.203
O 0.728 0.098 0.065
O 0.278 0.136 0.050
O 0.130 0.511 0.636
O 0.555 0.661 0.576
O 0.271 0.536 0.473
O 0.739 0.151 0.529
O 0.870 0.176 0.364
O 0.460 0.006 0.428
O 0.644 0.648 0.975
O 0.751 0.478 0.826
O 0.303 0.565 0.888
O 0.050 0.067 0.867
O 0.355 0.103 0.724
O 0.893 0.066 0.719
K has 6 or 7 O at 2.53–3.06 Å; Ag has 3 O at 2.16–2.52 Å; Se has 3 O at 1.68–1.73 Å.

The relaxation of S16 on the coarser k-mesh, printed by the script:
step   energy/eV  volume/Å³  force/(eV/Å)  pressure/GPa  cycles
   1  -367.70905    641.865        0.8099         0.914      13
   2  -367.70737    629.095        0.8341         1.511      12
   3  -367.77834    635.243        0.1271        -0.041      12
   4  -367.76817    632.776        0.2666        -0.188      12
   5  -367.78853    634.527        0.0688         0.053      11
   6  -367.78561    634.305        0.0716        -0.021      12
   7  -367.79449    633.812        0.0508        -0.035      11
   8   -367.7943     632.95        0.0633             0      15
   9  -367.79606    632.948        0.0272        -0.016      11

VASP's OSZICAR for S16, on the final 4×4×2 k-mesh:
       N       E                     dE             d eps       ncg     rms          rms(c)
DAV:   1    -0.367853726604E+03   -0.36785E+03   -0.62421E+00  9600   0.165E+01    0.237E+00
DAV:   2    -0.367821557614E+03    0.32169E-01   -0.92308E-01 12032   0.631E+00    0.193E+00
DAV:   3    -0.367813363352E+03    0.81943E-02   -0.81691E-02 12984   0.164E+00    0.129E+00
DAV:   4    -0.367802338046E+03    0.11025E-01   -0.19027E-02 12760   0.162E+00    0.440E-01
DAV:   5    -0.367798703214E+03    0.36348E-02   -0.17935E-02 12824   0.967E-01    0.324E-01
DAV:   6    -0.367798957500E+03   -0.25429E-03   -0.81682E-03 11224   0.481E-01    0.237E-01
DAV:   7    -0.367798486423E+03    0.47108E-03   -0.74159E-04 11672   0.227E-01    0.142E-01
DAV:   8    -0.367798224772E+03    0.26165E-03   -0.63857E-04 11040   0.166E-01    0.469E-02
DAV:   9    -0.367798160579E+03    0.64193E-04   -0.30294E-04 11984   0.121E-01    0.334E-02
DAV:  10    -0.367798158859E+03    0.17207E-05   -0.19526E-04 10728   0.616E-02    0.187E-02
DAV:  11    -0.367798156865E+03    0.19935E-05   -0.30789E-05  7264   0.369E-02
   1 F= -.36779816E+03 E0= -.36779816E+03  d E =-.355304E-32

S17, as DFT relaxed it:
P1; a 5.638, b 6.968, c 16.419, α 87.6, β 81.5, γ 89.2
K 0.543 0.506 0.900
K 0.006 0.282 0.993
K 0.133 0.164 0.767
K 0.221 0.478 0.547
K 0.671 0.382 0.672
K 0.784 0.166 0.450
K 0.901 0.480 0.202
K 0.340 0.370 0.336
K 0.445 0.183 0.130
Ag 0.010 0.778 0.986
Ag 0.667 0.891 0.680
Ag 0.331 0.880 0.342
Se 0.084 0.666 0.775
Se 0.592 0.005 0.894
Se 0.760 0.666 0.433
Se 0.233 0.997 0.561
Se 0.446 0.674 0.103
Se 0.898 0.989 0.230
O 0.207 0.521 0.701
O 0.785 0.671 0.762
O 0.071 0.520 0.861
O 0.597 0.150 0.808
O 0.481 0.152 0.970
O 0.894 0.996 0.903
O 0.887 0.511 0.363
O 0.462 0.662 0.420
O 0.749 0.535 0.523
O 0.275 0.126 0.470
O 0.995 0.114 0.613
O 0.465 0.082 0.606
O 0.690 0.557 0.056
O 0.224 0.583 0.055
O 0.397 0.555 0.196
O 0.936 0.105 0.136
O 0.666 0.112 0.282
O 0.136 0.078 0.271
K has 6 or 7 O at 2.54–3.10 Å; Ag has 3 O at 2.14–2.56 Å; Se has 3 O at 1.68–1.73 Å.

The relaxation of S17 on the coarser k-mesh, printed by the script:
step   energy/eV  volume/Å³  force/(eV/Å)  pressure/GPa  cycles
   1  -367.69517     645.48        0.8087         0.911       9
   2  -367.69733    632.635        0.8191         1.397      12
   3  -367.76936    637.278        0.1118        -0.009      12
   4  -367.75435    638.777        0.2157        -0.239      12
   5   -367.7759    638.078        0.0684        -0.002      11
   6  -367.77663    637.424        0.0543         0.013      11
   7  -367.77765    637.248        0.0226          0.01      13

VASP's OSZICAR for S17, on the final 4×4×2 k-mesh:
       N       E                     dE             d eps       ncg     rms          rms(c)
DAV:   1    -0.367788809258E+03   -0.36779E+03   -0.58527E+00  9216   0.147E+01    0.206E+00
DAV:   2    -0.367782457786E+03    0.63515E-02   -0.49195E-01 12088   0.389E+00    0.171E+00
DAV:   3    -0.367781097232E+03    0.13606E-02   -0.35480E-02 11992   0.916E-01    0.128E+00
DAV:   4    -0.367779494246E+03    0.16030E-02   -0.86579E-03 11768   0.542E-01    0.252E-01
DAV:   5    -0.367779261771E+03    0.23248E-03   -0.31154E-03 13224   0.273E-01    0.303E-01
DAV:   6    -0.367779328228E+03   -0.66457E-04   -0.54809E-04 11416   0.944E-02    0.208E-01
DAV:   7    -0.367779327870E+03    0.35817E-06   -0.26549E-04 11112   0.106E-01    0.787E-02
DAV:   8    -0.367779336343E+03   -0.84728E-05   -0.62482E-05  8736   0.672E-02
   1 F= -.36777934E+03 E0= -.36777934E+03  d E =-.783787E-27

S18, as DFT relaxed it:
P1; a 5.250, b 5.272, c 15.513, α 99.3, β 99.5, γ 91.3
K 0.155 0.827 0.494
K 0.891 0.121 0.997
K 0.980 0.686 0.157
K 0.725 0.919 0.655
K 0.310 0.020 0.835
K 0.068 0.264 0.335
Ag 0.395 0.623 0.998
Ag 0.659 0.325 0.494
Se 0.446 0.161 0.145
Se 0.199 0.385 0.639
Se 0.790 0.563 0.852
Se 0.601 0.787 0.346
O 0.213 0.346 0.528
O 0.468 0.520 0.856
O 0.563 0.111 0.352
O 0.632 0.766 0.457
O 0.916 0.604 0.963
O 0.875 0.424 0.636
O 0.484 0.838 0.140
O 0.415 0.181 0.034
O 0.908 0.753 0.327
O 0.235 0.081 0.662
O 0.139 0.196 0.165
O 0.809 0.867 0.829
K has 6 O at 2.67–3.03 Å; Ag has 4 O at 2.27–2.49 Å; Se has 3 O at 1.70–1.72 Å.

The relaxation of S18 on the coarser k-mesh, printed by the script:
step   energy/eV  volume/Å³  force/(eV/Å)  pressure/GPa  cycles
   1  -245.16901     422.35        0.7253         0.967       9
   2  -245.16636     413.95        0.7462         1.545      11
   3   -245.2146    417.914        0.0435         0.071      12
   4  -245.20664    417.142        0.1236        -0.139      12
   5  -245.21692    417.488         0.016         0.016      12

VASP's OSZICAR for S18, on the final 5×5×2 k-mesh:
       N       E                     dE             d eps       ncg     rms          rms(c)
DAV:   1    -0.245225564792E+03   -0.24523E+03   -0.39098E+00  7872   0.150E+01    0.191E+00
DAV:   2    -0.245222633008E+03    0.29318E-02   -0.34633E-01 10384   0.415E+00    0.137E+00
DAV:   3    -0.245221141897E+03    0.14911E-02   -0.30426E-02 10520   0.111E+00    0.895E-01
DAV:   4    -0.245220347549E+03    0.79435E-03   -0.57771E-03 10480   0.472E-01    0.229E-01
DAV:   5    -0.245220264787E+03    0.82762E-04   -0.17723E-03 11256   0.313E-01    0.203E-01
DAV:   6    -0.245220312337E+03   -0.47550E-04   -0.43331E-04 10176   0.112E-01    0.128E-01
DAV:   7    -0.245220292123E+03    0.20214E-04   -0.10216E-04  9672   0.970E-02    0.506E-02
DAV:   8    -0.245220297708E+03   -0.55855E-05   -0.36534E-05  6992   0.530E-02
   1 F= -.24522030E+03 E0= -.24522030E+03  d E =-.240789E-24

S19, as DFT relaxed it:
P1; a 5.215, b 5.219, c 30.426, α 89.4, β 89.5, γ 87.2
K 0.828 0.738 0.583
K 0.807 0.725 0.903
K 0.827 0.235 0.671
K 0.319 0.727 0.820
K 0.826 0.231 0.503
K 0.303 0.227 0.089
K 0.319 0.229 0.423
K 0.311 0.718 0.174
K 0.819 0.223 0.335
K 0.823 0.208 0.997
K 0.310 0.224 0.255
K 0.322 0.711 0.997
Ag 0.319 0.236 0.745
Ag 0.332 0.724 0.503
Ag 0.821 0.736 0.745
Ag 0.806 0.728 0.255
Se 0.285 0.246 0.917
Se 0.307 0.251 0.576
Se 0.339 0.718 0.675
Se 0.837 0.217 0.815
Se 0.807 0.749 0.429
Se 0.785 0.748 0.078
Se 0.828 0.202 0.182
Se 0.333 0.704 0.329
O 0.161 0.242 0.815
O 0.335 0.181 0.521
O 0.664 0.750 0.672
O 0.804 0.892 0.818
O 0.335 0.208 0.973
O 0.313 0.395 0.675
O 0.284 0.779 0.730
O 0.316 0.568 0.910
O 0.988 0.228 0.586
O 0.344 0.575 0.574
O 0.776 0.274 0.760
O 0.963 0.213 0.914
O 0.658 0.737 0.327
O 0.826 0.696 0.023
O 0.148 0.229 0.172
O 0.307 0.385 0.339
O 0.873 0.723 0.485
O 0.797 0.877 0.184
O 0.802 0.270 0.237
O 0.832 0.068 0.419
O 0.462 0.716 0.085
O 0.814 0.069 0.081
O 0.265 0.731 0.274
O 0.482 0.715 0.431
K has 5 or 6 O at 2.64–3.05 Å; Ag has 4 or 5 O at 2.29–2.84 Å; Se has 3 O at 1.70–1.72 Å.

The relaxation of S19 on the coarser k-mesh, printed by the script:
step   energy/eV  volume/Å³  force/(eV/Å)  pressure/GPa  cycles
   1  -490.33151    837.493        0.7728         0.966      14
   2  -490.32825    820.842        0.7866         1.574      11
   3  -490.42635    828.268        0.0465         0.087      11
   4  -490.42648    827.036        0.0344        -0.042      12

VASP's OSZICAR for S19, on the final 5×5×1 k-mesh:
       N       E                     dE             d eps       ncg     rms          rms(c)
DAV:   1    -0.490674984342E+03   -0.49067E+03   -0.75913E+00  9224   0.246E+01    0.294E+00
DAV:   2    -0.490605765772E+03    0.69219E-01   -0.27418E+00  9768   0.984E+00    0.216E+00
DAV:   3    -0.490538666007E+03    0.67100E-01   -0.30175E-01 10672   0.314E+00    0.144E+00
DAV:   4    -0.490466796585E+03    0.71869E-01   -0.75548E-02 10912   0.275E+00    0.565E-01
DAV:   5    -0.490435968682E+03    0.30828E-01   -0.65388E-02 10664   0.245E+00    0.329E-01
DAV:   6    -0.490437288682E+03   -0.13200E-02   -0.64781E-02 10168   0.104E+00    0.303E-01
DAV:   7    -0.490433930579E+03    0.33581E-02   -0.59362E-03  9816   0.512E-01    0.174E-01
DAV:   8    -0.490431528735E+03    0.24018E-02   -0.42456E-03  9944   0.703E-01    0.862E-02
DAV:   9    -0.490431604272E+03   -0.75537E-04   -0.48337E-03 10240   0.350E-01    0.658E-02
DAV:  10    -0.490431711899E+03   -0.10763E-03   -0.14240E-03  9128   0.152E-01    0.506E-02
DAV:  11    -0.490431709682E+03    0.22168E-05   -0.77982E-05  7776   0.410E-02
   1 F= -.49043171E+03 E0= -.49043171E+03  d E =-.118058E-74

S20, as DFT relaxed it:
P1; a 5.812, b 6.996, c 15.815, α 89.9, β 79.5, γ 88.4
K 0.024 0.135 0.996
K 0.569 0.493 0.892
K 0.024 0.653 0.987
K 0.650 0.638 0.659
K 0.779 0.879 0.436
K 0.316 0.171 0.336
K 0.904 0.504 0.213
K 0.355 0.650 0.354
K 0.439 0.789 0.129
Ag 0.107 0.840 0.766
Ag 0.637 0.118 0.677
Ag 0.196 0.542 0.566
Se 0.135 0.323 0.762
Se 0.570 0.974 0.881
Se 0.766 0.359 0.466
Se 0.171 0.027 0.569
Se 0.462 0.312 0.115
Se 0.889 0.986 0.220
O 0.051 0.520 0.709
O 0.435 0.346 0.748
O 0.051 0.388 0.866
O 0.507 0.840 0.799
O 0.849 0.894 0.887
O 0.411 0.871 0.968
O 0.738 0.301 0.365
O 0.035 0.461 0.449
O 0.582 0.552 0.491
O 0.256 0.941 0.469
O 0.313 0.876 0.629
O 0.890 0.945 0.594
O 0.261 0.404 0.060
O 0.710 0.415 0.065
O 0.397 0.433 0.210
O 0.939 0.866 0.124
O 0.089 0.882 0.273
O 0.637 0.889 0.270
K has 6 to 8 O at 2.56–3.27 Å; Ag has 2 or 4 O at 2.14–2.69 Å; Se has 3 O at 1.68–1.73 Å.

The relaxation of S20 on the coarser k-mesh, printed by the script:
step   energy/eV  volume/Å³  force/(eV/Å)  pressure/GPa  cycles
   1  -367.69708    637.512        0.8158         0.933      13
   2  -367.68737    624.833        0.8153         1.643      12
   3  -367.75858    633.568        0.1385         0.036      13
   4   -367.7642    631.458        0.2051        -0.189      12
   5   -367.7766    632.146        0.0555          0.03      12
   6  -367.77413    632.271        0.0598         0.067      13
   7  -367.77797    631.922         0.033         0.005      11

VASP's OSZICAR for S20, on the final 4×4×2 k-mesh:
       N       E                     dE             d eps       ncg     rms          rms(c)
DAV:   1    -0.368040245437E+03   -0.36804E+03   -0.62216E+00 10968   0.215E+01    0.251E+00
DAV:   2    -0.367944012072E+03    0.96233E-01   -0.19023E+00 11424   0.106E+01    0.194E+00
DAV:   3    -0.367885638614E+03    0.58373E-01   -0.22851E-01 12776   0.311E+00    0.130E+00
DAV:   4    -0.367823457863E+03    0.62181E-01   -0.68784E-02 12744   0.255E+00    0.475E-01
DAV:   5    -0.367794720659E+03    0.28737E-01   -0.59556E-02 12232   0.224E+00    0.364E-01
DAV:   6    -0.367795003168E+03   -0.28251E-03   -0.45545E-02 11728   0.994E-01    0.281E-01
DAV:   7    -0.367790640203E+03    0.43630E-02   -0.54522E-03 10640   0.561E-01    0.127E-01
DAV:   8    -0.367789611700E+03    0.10285E-02   -0.68196E-03 11496   0.453E-01    0.104E-01
DAV:   9    -0.367789745817E+03   -0.13412E-03   -0.28709E-03 11408   0.277E-01    0.487E-02
DAV:  10    -0.367789761188E+03   -0.15371E-04   -0.26295E-04 10408   0.813E-02    0.309E-02
DAV:  11    -0.367789761565E+03   -0.37631E-06   -0.54461E-05  8904   0.380E-02
   1 F= -.36778976E+03 E0= -.36778976E+03  d E =-.114263E-13

S23, as DFT relaxed it:
P-1; a 5.633, b 10.727, c 14.895, α 70.8, β 81.2, γ 90.0
K 2i 0.885 0.213 0.173
K 2i 0.373 0.395 0.232
K 2i 0.339 0.036 0.325
K 2i 0.166 0.519 0.668
K 2i 0.139 0.146 0.732
K 2i 0.594 0.230 0.835
Ag 2i 0.252 0.282 0.478
Ag 1a 0.000 0.000 0.000
Ag 1e 0.500 0.500 0.000
Se 2i 0.795 0.130 0.423
Se 2i 0.029 0.384 0.919
Se 2i 0.431 0.120 0.078
Se 2i 0.674 0.363 0.585
O 2i 0.168 0.022 0.117
O 2i 0.093 0.292 0.846
O 2i 0.057 0.228 0.379
O 2i 0.596 0.233 0.366
O 2i 0.721 0.211 0.658
O 2i 0.684 0.457 0.657
O 2i 0.367 0.353 0.585
O 2i 0.385 0.225 0.141
O 2i 0.626 0.017 0.137
O 2i 0.145 0.536 0.849
O 2i 0.723 0.399 0.919
O 2i 0.832 0.024 0.361
K has 6 or 7 O at 2.59–3.07 Å; Ag has 2 or 3 O at 2.14–2.53 Å; Se has 3 O at 1.69–1.73 Å.

The relaxation of S23 on the coarser k-mesh, printed by the script:
step   energy/eV  volume/Å³  force/(eV/Å)  pressure/GPa  cycles
   1   -490.2897    849.979        0.7996         0.905       9
   2  -490.29675    833.703        0.8138         1.336      11
   3  -490.39323    840.079        0.0691        -0.059      11
   4  -490.37713    838.819        0.1946        -0.123      11
   5  -490.39978    838.783        0.0449         0.027      12
   6  -490.39994    838.894        0.0417        -0.009      11
   7  -490.40179    838.497        0.0243        -0.033      10

VASP's OSZICAR for S23, on the final 4×3×2 k-mesh:
       N       E                     dE             d eps       ncg     rms          rms(c)
DAV:   1    -0.490419591628E+03   -0.49042E+03   -0.77859E+00  8680   0.147E+01    0.247E+00
DAV:   2    -0.490407276134E+03    0.12315E-01   -0.68353E-01 11376   0.409E+00    0.213E+00
DAV:   3    -0.490405655380E+03    0.16208E-02   -0.47233E-02 11176   0.897E-01    0.154E+00
DAV:   4    -0.490403218967E+03    0.24364E-02   -0.12322E-02 11392   0.516E-01    0.325E-01
DAV:   5    -0.490402976258E+03    0.24271E-03   -0.41449E-03 12000   0.294E-01    0.343E-01
DAV:   6    -0.490403091135E+03   -0.11488E-03   -0.97515E-04 10432   0.118E-01    0.183E-01
DAV:   7    -0.490403052711E+03    0.38424E-04   -0.20769E-04  9840   0.954E-02    0.672E-02
DAV:   8    -0.490403065159E+03   -0.12449E-04   -0.69149E-05  6912   0.536E-02
   1 F= -.49040307E+03 E0= -.49040307E+03  d E =-.174103E-35

S24, as DFT relaxed it:
P1; a 5.654, b 7.042, c 21.257, α 90.3, β 90.8, γ 90.5
K 0.765 0.488 0.374
K 0.735 0.327 0.045
K 0.266 0.696 0.446
K 0.301 0.001 0.123
K 0.224 0.495 0.134
K 0.745 0.678 0.223
K 0.741 0.438 0.879
K 0.740 0.343 0.547
K 0.240 0.640 0.953
K 0.248 0.556 0.618
K 0.241 0.344 0.776
K 0.751 0.650 0.723
Ag 0.741 0.980 0.383
Ag 0.302 0.291 0.292
Ag 0.740 0.929 0.888
Ag 0.253 0.059 0.613
Se 0.758 0.803 0.044
Se 0.218 0.195 0.450
Se 0.255 0.877 0.294
Se 0.776 0.174 0.220
Se 0.788 0.842 0.544
Se 0.214 0.142 0.955
Se 0.249 0.833 0.797
Se 0.742 0.159 0.701
O 0.047 0.762 0.059
O 0.619 0.676 0.101
O 0.750 0.710 0.478
O 0.305 0.354 0.394
O 0.254 0.267 0.023
O 0.914 0.194 0.441
O 0.502 0.786 0.332
O 0.033 0.770 0.333
O 0.256 0.766 0.224
O 0.911 0.190 0.150
O 0.906 0.348 0.264
O 0.505 0.275 0.203
O 0.094 0.853 0.550
O 0.718 0.687 0.601
O 0.713 0.667 0.978
O 0.300 0.296 0.899
O 0.253 0.329 0.516
O 0.909 0.147 0.946
O 0.497 0.743 0.833
O 0.032 0.710 0.833
O 0.256 0.722 0.726
O 0.963 0.276 0.664
O 0.736 0.276 0.771
O 0.496 0.251 0.664
K has 6 or 7 O at 2.57–3.16 Å; Ag has 3 O at 2.16–2.55 Å; Se has 3 O at 1.68–1.73 Å.

The relaxation of S24 on the coarser k-mesh, printed by the script:
step   energy/eV  volume/Å³  force/(eV/Å)  pressure/GPa  cycles
   1  -490.24061    855.294        0.8041         0.926      13
   2  -490.23747    839.171        0.8332         1.448      12
   3   -490.3369     848.46        0.1553        -0.078      13
   4  -490.31754    843.153        0.2846        -0.142      13
   5  -490.34906    846.472        0.0926         0.014      12
   6  -490.34649    845.477        0.0642         0.006      12
   7  -490.35368    846.188        0.0374        -0.033      11

VASP's OSZICAR for S24, on the final 4×4×1 k-mesh:
       N       E                     dE             d eps       ncg     rms          rms(c)
DAV:   1    -0.490402826501E+03   -0.49040E+03   -0.76034E+00  6368   0.159E+01    0.262E+00
DAV:   2    -0.490372953983E+03    0.29873E-01   -0.10170E+00  7976   0.567E+00    0.210E+00
DAV:   3    -0.490368420437E+03    0.45335E-02   -0.10373E-01  8344   0.158E+00    0.150E+00
DAV:   4    -0.490358650246E+03    0.97702E-02   -0.20634E-02  8776   0.149E+00    0.538E-01
DAV:   5    -0.490355636842E+03    0.30134E-02   -0.23072E-02  8328   0.105E+00    0.362E-01
DAV:   6    -0.490356155091E+03   -0.51825E-03   -0.10843E-02  7608   0.491E-01    0.267E-01
DAV:   7    -0.490355891605E+03    0.26349E-03   -0.10149E-03  7168   0.162E-01    0.164E-01
DAV:   8    -0.490355782113E+03    0.10949E-03   -0.33265E-04  7872   0.942E-02    0.591E-02
DAV:   9    -0.490355731898E+03    0.50215E-04   -0.72476E-05  5704   0.101E-01    0.218E-02
DAV:  10    -0.490355734643E+03   -0.27448E-05   -0.22051E-04  7088   0.570E-02    0.209E-02
DAV:  11    -0.490355735447E+03   -0.80456E-06   -0.30391E-05  4192   0.311E-02
   1 F= -.49035574E+03 E0= -.49035574E+03  d E =-.280995E-19

S26, as DFT relaxed it:
P1; a 5.744, b 6.969, c 10.374, α 90.3, β 92.6, γ 94.3
K 0.519 0.680 0.794
K 0.012 0.013 0.971
K 0.512 0.518 0.446
K 0.537 0.312 0.121
K 0.066 0.537 0.002
K 0.012 0.391 0.659
Ag 0.023 0.686 0.324
Ag 0.518 0.021 0.476
Se 0.029 0.171 0.321
Se 0.549 0.834 0.168
Se 0.509 0.197 0.795
Se 0.012 0.880 0.632
O 0.330 0.193 0.340
O 0.452 0.885 0.016
O 0.803 0.728 0.140
O 0.371 0.640 0.209
O 0.943 0.361 0.406
O 0.992 0.241 0.167
O 0.756 0.296 0.872
O 0.729 0.818 0.578
O 0.170 0.745 0.536
O 0.024 0.758 0.773
O 0.301 0.307 0.873
O 0.507 0.315 0.651
K has 6 to 8 O at 2.56–3.19 Å; Ag has 2 or 4 O at 2.16–2.44 Å; Se has 3 O at 1.68–1.73 Å.

The relaxation of S26 on the coarser k-mesh, printed by the script:
step   energy/eV  volume/Å³  force/(eV/Å)  pressure/GPa  cycles
   1  -245.15349    418.483        0.8118         0.939      10
   2   -245.1491    410.157          0.81         1.581      12
   3  -245.19072    414.362        0.2916         0.038      12
   4  -245.20511    413.742        0.1923        -0.168      11
   5   -245.2017    414.035         0.083         0.013      12
   6  -245.20761    414.491        0.1077         0.078      12
   7  -245.20763    414.303        0.0652         0.049      11
   8  -245.20903    413.701         0.039        -0.012      11

VASP's OSZICAR for S26, on the final 4×4×3 k-mesh:
       N       E                     dE             d eps       ncg     rms          rms(c)
DAV:   1    -0.245233031988E+03   -0.24523E+03   -0.38713E+00  8344   0.169E+01    0.175E+00
DAV:   2    -0.245227579400E+03    0.54526E-02   -0.48137E-01 10584   0.692E+00    0.126E+00
DAV:   3    -0.245220690656E+03    0.68887E-02   -0.58906E-02 11408   0.265E+00    0.701E-01
DAV:   4    -0.245218999375E+03    0.16913E-02   -0.11732E-02  9960   0.712E-01    0.270E-01
DAV:   5    -0.245218264814E+03    0.73456E-03   -0.25699E-03 10408   0.345E-01    0.133E-01
DAV:   6    -0.245218310425E+03   -0.45612E-04   -0.11822E-03  9864   0.235E-01    0.108E-01
DAV:   7    -0.245218216294E+03    0.94131E-04   -0.19382E-04  9488   0.932E-02    0.255E-02
DAV:   8    -0.245218207283E+03    0.90111E-05   -0.11317E-04  9952   0.961E-02    0.171E-02
DAV:   9    -0.245218206055E+03    0.12282E-05   -0.26006E-05  7232   0.339E-02
   1 F= -.24521821E+03 E0= -.24521821E+03  d E =-.421183E-19

S27, as DFT relaxed it:
P1; a 5.648, b 10.670, c 13.853, α 89.2, β 89.6, γ 88.8
K 0.272 0.058 0.568
K 0.748 0.277 0.012
K 0.753 0.954 0.926
K 0.779 0.607 0.582
K 0.250 0.748 0.978
K 0.239 0.410 0.915
K 0.787 0.267 0.247
K 0.265 0.069 0.071
K 0.774 0.265 0.515
K 0.780 0.947 0.426
K 0.274 0.740 0.475
K 0.268 0.402 0.410
Ag 0.763 0.273 0.767
Ag 0.256 0.740 0.723
Ag 0.264 0.743 0.224
Ag 0.734 0.615 0.079
Se 0.768 0.916 0.672
Se 0.254 0.098 0.824
Se 0.301 0.414 0.662
Se 0.717 0.604 0.834
Se 0.768 0.919 0.172
Se 0.281 0.088 0.327
Se 0.252 0.438 0.159
Se 0.738 0.598 0.322
O 0.553 0.840 0.613
O 0.017 0.843 0.625
O 0.771 0.055 0.614
O 0.248 0.959 0.884
O 0.466 0.174 0.885
O 0.003 0.171 0.868
O 0.224 0.298 0.588
O 0.606 0.401 0.661
O 0.261 0.543 0.590
O 0.759 0.464 0.891
O 0.780 0.707 0.922
O 0.411 0.613 0.830
O 0.575 0.837 0.106
O 0.037 0.864 0.131
O 0.754 0.063 0.118
O 0.290 0.946 0.383
O 0.510 0.163 0.378
O 0.046 0.159 0.381
O 0.167 0.306 0.103
O 0.551 0.437 0.137
O 0.151 0.554 0.084
O 0.777 0.459 0.383
O 0.820 0.704 0.404
O 0.433 0.613 0.325
K has 6 or 7 O at 2.53–3.10 Å; Ag has 3 or 4 O at 2.16–2.60 Å; Se has 3 O at 1.68–1.73 Å.

The relaxation of S27 on the coarser k-mesh, printed by the script:
step   energy/eV  volume/Å³  force/(eV/Å)  pressure/GPa  cycles
   1  -490.26428    845.431        0.8052         0.916      13
   2   -490.2685    829.298         0.824         1.441      12
   3  -490.36089    834.759        0.1103        -0.036      11
   4  -490.32303     836.84        0.2974        -0.396      12
   5  -490.37244    835.691         0.077         0.025      11
   6  -490.37097    834.242        0.0536         0.014      11
   7  -490.37487    833.978        0.0426             0      12
   8  -490.37411    834.053        0.0466        -0.016      13
   9  -490.37563    834.534        0.0173        -0.024      11

VASP's OSZICAR for S27, on the final 4×2×2 k-mesh:
       N       E                     dE             d eps       ncg     rms          rms(c)
DAV:   1    -0.490366346595E+03   -0.49037E+03   -0.75530E+00  7672   0.160E+01    0.230E+00
DAV:   2    -0.490399968926E+03   -0.33622E-01   -0.94981E-01  9832   0.493E+00    0.207E+00
DAV:   3    -0.490392478586E+03    0.74903E-02   -0.62503E-02 10680   0.134E+00    0.149E+00
DAV:   4    -0.490378696770E+03    0.13782E-01   -0.23257E-02 10400   0.133E+00    0.300E-01
DAV:   5    -0.490378545613E+03    0.15116E-03   -0.21167E-02  9744   0.648E-01    0.342E-01
DAV:   6    -0.490378350567E+03    0.19505E-03   -0.48609E-03  9176   0.363E-01    0.210E-01
DAV:   7    -0.490378088619E+03    0.26195E-03   -0.37594E-04  9168   0.168E-01    0.143E-01
DAV:   8    -0.490377891326E+03    0.19729E-03   -0.50595E-04  8808   0.122E-01    0.324E-02
DAV:   9    -0.490377898618E+03   -0.72914E-05   -0.28483E-04  8832   0.750E-02    0.362E-02
DAV:  10    -0.490377885989E+03    0.12629E-04   -0.26072E-05  5056   0.377E-02
   1 F= -.49037789E+03 E0= -.49037789E+03  d E =-.651997E-33

S29, as DFT relaxed it:
P1; a 5.846, b 6.961, c 15.566, α 88.5, β 80.9, γ 86.8
K 0.997 0.354 0.991
K 0.858 0.195 0.223
K 0.311 0.827 0.327
K 0.771 0.479 0.460
K 0.311 0.339 0.321
K 0.230 0.187 0.549
K 0.660 0.850 0.671
K 0.137 0.545 0.770
K 0.704 0.327 0.690
Ag 0.000 0.861 0.004
Ag 0.451 0.501 0.105
Ag 0.555 0.169 0.903
Se 0.853 0.680 0.211
Se 0.446 0.982 0.102
Se 0.228 0.669 0.552
Se 0.776 0.997 0.448
Se 0.562 0.685 0.906
Se 0.121 0.030 0.801
O 0.604 0.553 0.222
O 0.969 0.592 0.297
O 0.022 0.577 0.124
O 0.315 0.096 0.193
O 0.692 0.104 0.073
O 0.281 0.061 0.024
O 0.435 0.572 0.607
O 0.289 0.552 0.456
O 0.988 0.560 0.602
O 0.701 0.119 0.543
O 0.016 0.109 0.401
O 0.577 0.080 0.387
O 0.454 0.484 0.963
O 0.850 0.670 0.917
O 0.571 0.615 0.804
O 0.927 0.218 0.834
O 0.373 0.146 0.777
O 0.063 0.981 0.701
K has 6 to 8 O at 2.55–3.28 Å; Ag has 3 or 4 O at 2.20–2.53 Å; Se has 3 O at 1.68–1.73 Å.

The relaxation of S29 on the coarser k-mesh, printed by the script:
step   energy/eV  volume/Å³  force/(eV/Å)  pressure/GPa  cycles
   1  -367.68138    629.911         0.837         0.933      12
   2  -367.67394     617.38        0.8562         1.655      11
   3  -367.75049    625.363        0.1024        -0.062      12
   4  -367.74265    623.298        0.1602        -0.084      12
   5  -367.75941    624.492        0.0484         0.023      12
   6  -367.75706    624.019        0.0444         0.041      13
   7  -367.76031    624.366        0.0268        -0.003      12

VASP's OSZICAR for S29, on the final 4×4×2 k-mesh:
       N       E                     dE             d eps       ncg     rms          rms(c)
DAV:   1    -0.367957938102E+03   -0.36796E+03   -0.60165E+00 10728   0.199E+01    0.237E+00
DAV:   2    -0.367896426566E+03    0.61512E-01   -0.16781E+00 11320   0.973E+00    0.180E+00
DAV:   3    -0.367848490198E+03    0.47936E-01   -0.19469E-01 13032   0.290E+00    0.119E+00
DAV:   4    -0.367799310274E+03    0.49180E-01   -0.62003E-02 12872   0.235E+00    0.425E-01
DAV:   5    -0.367778929170E+03    0.20381E-01   -0.45822E-02 12440   0.184E+00    0.337E-01
DAV:   6    -0.367778687818E+03    0.24135E-03   -0.32297E-02 11552   0.869E-01    0.244E-01
DAV:   7    -0.367774669330E+03    0.40185E-02   -0.46945E-03 10824   0.624E-01    0.108E-01
DAV:   8    -0.367774260971E+03    0.40836E-03   -0.59236E-03 11848   0.378E-01    0.948E-02
DAV:   9    -0.367774308795E+03   -0.47824E-04   -0.17594E-03 11424   0.226E-01    0.423E-02
DAV:  10    -0.367774317645E+03   -0.88502E-05   -0.18887E-04 10208   0.695E-02    0.273E-02
DAV:  11    -0.367774311670E+03    0.59755E-05   -0.29713E-05  7376   0.461E-02
   1 F= -.36777431E+03 E0= -.36777431E+03  d E =-.524246E-21

S30, as DFT relaxed it:
P1; a 5.234, b 5.252, c 15.519, α 99.7, β 98.5, γ 92.5
K 0.349 0.655 0.502
K 0.106 0.891 0.998
K 0.528 0.823 0.839
K 0.287 0.059 0.338
K 0.207 0.469 0.161
K 0.941 0.740 0.661
Ag 0.619 0.402 0.999
Ag 0.848 0.165 0.501
Se 0.023 0.304 0.852
Se 0.767 0.558 0.356
Se 0.665 0.953 0.143
Se 0.452 0.253 0.650
O 0.837 0.685 0.467
O 0.715 0.632 0.141
O 0.773 0.217 0.644
O 0.326 0.169 0.539
O 0.628 0.961 0.032
O 0.813 0.238 0.359
O 0.703 0.347 0.856
O 0.146 0.382 0.963
O 0.435 0.580 0.669
O 0.439 0.563 0.334
O 0.033 0.977 0.831
O 0.358 0.976 0.165
K has 6 O at 2.66–3.05 Å; Ag has 4 O at 2.28–2.48 Å; Se has 3 O at 1.70–1.72 Å.

The relaxation of S30 on the coarser k-mesh, printed by the script:
step   energy/eV  volume/Å³  force/(eV/Å)  pressure/GPa  cycles
   1  -245.16037     419.64        0.7216         0.959      11
   2  -245.15766    411.294        0.7428         1.566      11
   3  -245.20666    415.419        0.0478         0.071      12
   4  -245.20241        415        0.0749        -0.125      12
   5  -245.20826    414.868        0.0109        -0.008      13

VASP's OSZICAR for S30, on the final 5×5×2 k-mesh:
       N       E                     dE             d eps       ncg     rms          rms(c)
DAV:   1    -0.245216916581E+03   -0.24522E+03   -0.39181E+00  7816   0.150E+01    0.192E+00
DAV:   2    -0.245214173976E+03    0.27426E-02   -0.34623E-01 10392   0.416E+00    0.138E+00
DAV:   3    -0.245212610747E+03    0.15632E-02   -0.30401E-02 10480   0.112E+00    0.892E-01
DAV:   4    -0.245211808574E+03    0.80217E-03   -0.58695E-03 10664   0.469E-01    0.227E-01
DAV:   5    -0.245211725030E+03    0.83545E-04   -0.16390E-03 11280   0.299E-01    0.201E-01
DAV:   6    -0.245211768649E+03   -0.43620E-04   -0.41918E-04 10272   0.111E-01    0.126E-01
DAV:   7    -0.245211749498E+03    0.19151E-04   -0.98144E-05  9584   0.954E-02    0.499E-02
DAV:   8    -0.245211755101E+03   -0.56022E-05   -0.35021E-05  6832   0.516E-02
   1 F= -.24521176E+03 E0= -.24521176E+03  d E =-.890919E-44
